# Fermi surface and conduction: K6Rb6Tl6Hg7Au7F32, polymorph S36

The nominal charges in K6Rb6Tl6Hg7Au7F32 are K +1, Rb +1, Tl +1, Hg +1, Au +1 and F -1.

The Fermi surface of state S36, which stands for 100% of the polymorph at 300 K (VASP, r²SCAN without spin polarisation or U; no spin–orbit coupling; BoltzTraP2; directions are Cartesian; ± is the change on a mesh twice as coarse)
| Quantity at 300 K | Value |
| --- | --- |
| Bands that are partly filled | 1 |
| The widest one's width (eV) | 0.55 |
| States per eV and atom | 0.058 ± 0.007 |
| Mean σ/τ (10¹⁹ S/(m s)) | 0.61 ± 0.13 |
| Unscreened plasma energy along (0.00, 0.00, 1.00) (eV) | 0.0132 ± 0.0016 |
| Unscreened plasma energy along (0.01, 1.00, 0.00) (eV) | 0.197 ± 0.024 |
| Unscreened plasma energy along (1.00, −0.01, 0.00) (eV) | 0.92 ± 0.10 |
| Root mean square speed (10⁶ m/s) | 0.19 |
| Resistivity times free path, for grains side by side (10⁻¹⁶ Ω m²) | 330 ± 6 |
| Seebeck coefficient with one time between collisions (μV/K) | −37 ± 5 |

Conditions
The cell has an odd number of electrons, so without spin polarisation it must come out as a metal. A doubled cell or magnetic order may open a gap, and this calculation tried neither. No band at the Fermi level is wider than 0.55 eV and its electrons are slow, so their repulsion or a distortion may localise them. The crystal conducts over twenty times better along (1.00, −0.01, 0.00) than across it. A metal so nearly one-dimensional is prone to a distortion or a spin wave that a larger cell would allow. Across that axis band transport hardly applies. Spin–orbit coupling, which is strong on Au, Hg and Tl, may split bands and reshape the sheets.

Wall time and hardware
VASP, r²SCAN, the density and the bands on the dense mesh, with their sums; 64 atoms; 19182 s on 60 CPUs (AMD EPYC)
